# Phonons of MnNiO3 in DFT: Mn2NiHgO6

Calculated with VASP (r²SCAN+rVV10) and phonopy.

## The displacements

| Run | Atom | Displacement (Å) | Energy above the undisplaced cell (meV) | Restoring force over displacement (eV/Å²) | Electronic steps |
| --- | --- | --- | --- | --- | --- |
| 1 | O 1 | −0.0100 0.0173 0.0000 | 3.61 | 15.872 | 29 |
| 2 | O 1 | 0.0100 0.0173 0.0000 | 3.32 | 14.994 | 30 |
| 3 | O 1 | 0.0000 0.0106 −0.0169 | 3.18 | 13.678 | 28 |
| 4 | Mn 49 | 0.0000 0.0106 −0.0169 | 5.61 | 26.014 | 28 |
| 5 | Ni 65 | 0.0000 0.0106 −0.0169 | 2.94 | 12.669 | 27 |
| 6 | O 1 | 0.0100 −0.0173 0.0000 | 3.45 | 15.280 | 29 |
| 7 | O 1 | −0.0100 −0.0173 0.0000 | 3.61 | 15.517 | 28 |
| 8 | O 1 | 0.0000 −0.0106 0.0169 | 2.93 | 12.909 | 27 |
| 9 | Mn 49 | 0.0000 −0.0106 0.0169 | 5.65 | 26.375 | 27 |
| 10 | Ni 65 | 0.0000 −0.0106 0.0169 | 2.79 | 11.875 | 31 |

## The run that the report quotes

```
DAV:  21    -0.872838804079E+03   -0.24749E-03   -0.97699E-04 32280   0.274E-01    0.503E-02
DAV:  22    -0.872838872290E+03   -0.68211E-04   -0.35089E-04 30088   0.205E-01    0.434E-02
DAV:  23    -0.872838785039E+03    0.87251E-04   -0.17138E-04 29712   0.115E-01    0.238E-02
DAV:  24    -0.872838755768E+03    0.29271E-04   -0.54373E-05 23064   0.101E-01    0.153E-02
DAV:  25    -0.872838791696E+03   -0.35928E-04   -0.20675E-05 18248   0.535E-02    0.115E-02
DAV:  26    -0.872838844535E+03   -0.52839E-04   -0.22597E-05 20072   0.502E-02    0.754E-03
DAV:  27    -0.872838844119E+03    0.41662E-06   -0.94163E-06 15888   0.309E-02
   1 F= -.87283884E+03 E0= -.87283884E+03  d E =-.538274E-30  mag=    80.0000
```

```
  FREE ENERGIE OF THE ION-ELECTRON SYSTEM (eV)
  ---------------------------------------------------
  free  energy   TOTEN  =      -872.83884412 eV

  energy  without entropy=     -872.83884412  energy(sigma->0) =     -872.83884412
 POSITION                                       TOTAL-FORCE (eV/Angst)
 -----------------------------------------------------------------------------------
     -1.75920      5.73207     -1.19279         0.002967      0.003767      0.009655
     -4.20951      9.97613     -1.19279         0.042779     -0.073698      0.089112
      0.69110      9.97613     -1.19279         0.006634      0.000373      0.005300
     -1.75920     14.22018     -1.19279         0.006618      0.009015      0.007502
      0.69110     12.80550     -5.70773         0.000476      0.000836     -0.000213
     -1.75920     17.04955     -5.70773         0.004841     -0.000715      0.004448
     -1.75920      8.56144     -5.70773         0.004268     -0.001381      0.001607
     -4.20951     12.80550     -5.70773         0.004266      0.002949     -0.004712
      0.81609      4.09856     -1.19279        -0.000331     -0.005323      0.050894
     -1.63422      8.34261     -1.19279        -0.006733      0.006206      0.005406
      3.26640      8.34261     -1.19279         0.004462      0.010987      0.005488
      0.81609     12.58667     -1.19279        -0.011632      0.000729      0.009605
      3.26640     11.17198     -5.70773        -0.005142     -0.002173     -0.003130
      0.81609     15.41604     -5.70773        -0.001896      0.003584      0.002632
      0.81609      6.92793     -5.70773         0.000571      0.005267     -0.001100
     -1.63422     11.17198     -5.70773        -0.000200      0.002657     -0.000482
      3.39342     11.38964     -1.19279        -0.036377     -0.038660      0.075522
      0.94311     15.63370     -1.19279        -0.003839      0.003096      0.004449
      0.94311      7.14559     -1.19279         0.000534     -0.005545      0.004022
     -1.50720     11.38964     -1.19279        -0.003438     -0.008442      0.009629
      0.94311      9.97496     -5.70773        -0.001457     -0.004799      0.002961
     -1.50720     14.21901     -5.70773        -0.000383     -0.001572      0.001541
      3.39342     14.21901     -5.70773        -0.002029      0.000580     -0.002882
      0.94311     18.46307     -5.70773        -0.000177     -0.006281      0.000127
      4.20951      9.82946     -3.32215         0.003790     -0.019446      0.044717
      1.75920     14.07352     -3.32215        -0.008525      0.000656      0.002616
      1.75920      5.58541     -3.32215         0.001719      0.007288      0.000987
     -0.69110      9.82946     -3.32215        -0.002172     -0.003790     -0.002648
      1.75920      8.41478     -7.83710        -0.009378     -0.005704     -0.011835
     -0.69110     12.65883     -7.83710        -0.004549     -0.000348     -0.004637
      4.20951     12.65883     -7.83710        -0.004403      0.000915     -0.005079
      1.75920     16.90289     -7.83710        -0.003675     -0.000830     -0.005997
     -0.94311      4.17189     -3.32215         0.019299     -0.075705      0.085265
     -3.39342      8.41595     -3.32215        -0.002371      0.006505      0.001956
      1.50720      8.41595     -3.32215         0.000707      0.004398     -0.002999
     -0.94311     12.66000     -3.32215         0.002764      0.006899     -0.002564
      1.50720     11.24532     -7.83710         0.000743      0.004180     -0.004057
     -0.94311     15.48937     -7.83710        -0.001422      0.005524     -0.006827
     -0.94311      7.00126     -7.83710         0.002938      0.008730     -0.012220
     -3.39342     11.24532     -7.83710         0.002373      0.003943     -0.004479
      1.63422     11.46298     -3.32215        -0.003407     -0.006459      0.002007
     -0.81609     15.70703     -3.32215         0.010482      0.005034      0.004423
     -0.81609      7.21892     -3.32215         0.001072      0.000775     -0.000683
     -3.26640     11.46298     -3.32215        -0.034484     -0.020930      0.065818
     -0.81609     10.04829     -7.83710         0.004642     -0.007753     -0.008978
     -3.26640     14.29235     -7.83710         0.004008     -0.000332     -0.008822
      1.63422     14.29235     -7.83710         0.003088     -0.002639     -0.004365
     -0.81609     18.53640     -7.83710         0.001218     -0.004253     -0.003510
     -0.00000      2.81875     -2.36836         0.000754      0.299724     -0.432772
     -2.45031      7.07342     -2.38531         0.007143     -0.007977     -0.001211
      2.45030      7.07342     -2.38531        -0.008343     -0.011000      0.000386
     -0.00000     11.31748     -2.38531         0.001297      0.003628     -0.000081
      2.45030      9.90279     -6.90025         0.005157      0.009340      0.005760
     -0.00000     14.14685     -6.90025         0.000240     -0.002724      0.004003
     -0.00000      5.65874     -6.90025         0.000027     -0.007287      0.013762
     -2.45031      9.90279     -6.90025        -0.005140      0.001955      0.008159
      2.45031     12.73217     -2.12963         0.042770      0.024024     -0.069844
      0.00000     16.97622     -2.12963        -0.025125     -0.082317     -0.046992
      0.00000      8.48811     -2.12963        -0.000096      0.000305     -0.007790
     -2.45030     12.73217     -2.12963        -0.017738     -0.024099     -0.041282
      0.00000     11.31748     -6.64458         0.000705      0.003004      0.001844
     -2.45030     15.56154     -6.64458        -0.001067     -0.003099      0.003579
      2.45031     15.56154     -6.64458         0.000101     -0.001838      0.003070
      0.00000     19.80559     -6.64458         0.000016      0.001723      0.006984
      2.45031      9.90279     -4.24785         0.001823      0.006261     -0.001886
     -0.00000     14.14685     -4.24785         0.001289     -0.002582     -0.001759
     -0.00000      5.65874     -4.24785        -0.010227     -0.025833      0.016439
     -2.45031      9.90279     -4.24785        -0.005584      0.014274      0.003819
     -0.00000      8.48811     -8.76279         0.000610      0.020649      0.068565
     -2.45031     12.73216     -8.76279         0.001073     -0.003200     -0.002553
      2.45031     12.73216     -8.76279        -0.000233     -0.001680     -0.002070
     -0.00000     16.97622     -8.76279        -0.001095      0.002696     -0.004429
     -0.00000      5.65874     -0.26709        -0.000771      0.002623      0.003156
     -2.45031      9.90280     -0.26709         0.025618     -0.000962      0.019262
      2.45031      9.90280     -0.26709        -0.012349     -0.008694      0.014464
      0.00000     14.14685     -0.26709        -0.000986     -0.002860      0.004046
      2.45031     12.73217     -4.78203         0.020537     -0.005351      0.020702
      0.00000     16.97622     -4.78203         0.001772      0.002482      0.001037
     -0.00000      8.48811     -4.78203        -0.000566     -0.000671      0.003794
     -2.45031     12.73217     -4.78203        -0.010851     -0.008629      0.014370
 -----------------------------------------------------------------------------------
    total drift:                                0.000164      0.000684     -0.001823
```

## Frequencies at the wave vectors that the supercell holds, in THz

(0.000, 0.000, 0.500): 4.15 4.15 5.02 5.02 5.72 7.06 7.33 8.11 8.11 8.27 10.12 10.12 11.48 11.48 11.70 11.94 12.07 12.07 14.87 14.87 15.46 15.46 16.32 17.20 17.20 18.11 18.11 18.44 18.95 20.53

(0.500, 0.500, 0.500): 4.26 4.64 5.58 5.68 5.91 6.35 6.78 7.29 8.20 8.64 9.54 10.11 10.58 11.16 11.52 11.76 12.47 12.66 15.07 15.08 15.72 15.78 16.77 16.90 17.36 17.73 18.22 18.88 18.97 19.21

(0.500, 0.500, 0.000): 4.43 4.76 4.87 5.02 6.16 6.64 7.87 7.93 8.07 8.43 9.05 9.72 10.27 11.17 11.48 11.58 12.56 13.01 14.81 15.06 15.65 16.17 16.59 16.75 17.06 17.52 19.03 19.16 19.20 19.90

Further known sources of error: the electrons' incomplete convergence.
